# Thermal conductivity of the lattice: MoXeO3, polymorph S63

The DFT runs are in VASP (r²SCAN+rVV10).

The nominal charges in MoXeO3 are Mo +4, Xe +2 and O -2.

Thermal conductivity of the lattice of polymorph S63, from three-phonon and isotope scattering in the learned potential (phono3py, relaxation times, with the terms between branches)
| T (K) | Mean over directions (W/(m K)) | Share from coherence between branches |
| --- | --- | --- |
| 100 | 2.46 | 8% |
| 200 | 1.87 | 15% |
| 300 | 1.65 | 18% |
| 600 | 1.25 | 25% |
| 900 | 1.00 | 32% |

At 300 K, in W/(m K)
| Mean | Error bar | Along a | Along b | Along c | Mean with 30 nm grains |
| --- | --- | --- | --- | --- | --- |
| 1.65 | ±0.06 | 2.44 | 2.40 | 0.226 | 1.46 |

Sources of the error bar of S63, added in quadrature
| Source | Arithmetic | Change (W/(m K)) |
| --- | --- | --- |
| Mesh, carried on to an endless one | (1.654 − 1.640)/(∛(108/42) − 1) | 0.038 |
| Range of the constants | 1.642 − 1.640 | 0.002 |
| The potential against DFT, in the particle part | 1.353 × (1.00²/0.99^3.5 − 1) | 0.048 |
| The potential against DFT, in the coherence | 0.301 × (1/√0.99 − 1) | 0.002 |

Diffusivity κ/C and effusivity √(κC) of S63, from the mean conductivity and the harmonic heat capacity
| T (K) | κ (W/(m K)) | C (MJ/(m³ K)) | Diffusivity (mm²/s) | Effusivity (W √s/(m² K)) |
| --- | --- | --- | --- | --- |
| 100 | 2.46 | 0.776 | 3.17 | 1380 |
| 300 | 1.65 | 1.32 | 1.25 | 1480 |
| 600 | 1.25 | 1.56 | 0.797 | 1400 |

The modes of S63 at 300 K, with medians weighted by the heat carried as particles
| Median frequency (THz) | Speed (km/s) | Lifetime (ps) | Mean free path (nm) |
| --- | --- | --- | --- |
| 6.1 | 3.39 | 1.4 | 4.3 |

Anharmonicity of S63
| T (K) | Width ÷ frequency, capped at 100%, mean by heat capacity | Heat capacity in overdamped modes | Anharmonic share of the rms force |
| --- | --- | --- | --- |
| 100 | 6.3% | 0.0% | 19% |
| 300 | 12.3% | 0.0% | 31% |
| 600 | 20.5% | 4.5% | 47% |

The potential's forces over r²SCAN+rVV10's, in a shaken cell of S63
| Part | Ratio | Rms miss |
| --- | --- | --- |
| Harmonic | 0.99 | 2% |
| Anharmonic | 1.00 | 5% |

Limits and warnings
The bar is the mean's alone, and covers the mesh and the range of the third-order constants, and the potential's difference from DFT. It doesn't cover the harmonic supercell's size, four-phonon scattering, the shift of frequencies with temperature or defects, which may matter more. The values along a, b and c understate the anisotropy: on the same mesh the principal values of S63 at 300 K are 0.0820, 2.19 and 2.69 W/(m K).
The formula for the coherence counts beating within one layer, chain or molecular unit as flow, even where no force joins that unit to the next. So it can overstate the conductivity across weak bonds, and with it the mean, which the bar doesn't cover.
In S63 the modes' widths at 300 K average 12% of their frequencies, counting none as over 100%, and modes wider than their frequency hold 0.0% of the heat capacity. The theory takes the widths to be small, so the value is far rougher than its bar.
For these phonons DFT's structure of S63 was relaxed afresh in the learned potential, which changed it by −0.1% in volume and up to 0.75 Å in an atom's place. The phonons are those of the result, which can differ from the search's structure too.
With the force constants interpolated between the supercell's own wave vectors, S63 has imaginary modes down to 0.08i THz, which are left out of any sum that meets them. At q = (0, −1/8, −1/8) in the conventional cell's reciprocal axes, interpolation gives 0.08i THz, and a supercell that holds that wave vector gives 0.11 THz. So that mode is an artefact of the interpolation.
In S63 47% of the rms force at 600 K isn't harmonic, so its values at that temperature and above are rough.
For Xe in S63 42% of the rms force isn't harmonic at 100 K, so that element's motion is rough from there.
No separate long-range electric term is added to the phonons, so the splitting of longitudinal from transverse optical modes is missing at Γ and rough near it.
The values are for a perfect crystal, and assume that the phase survives at each temperature.

Wall time and hardware
The test of anharmonicity, the third-order constants and phono3py's three runs, in the learned potential, for S63 (40 atoms in the cell): 789 s on one H100 and 20 CPU cores, both shared with up to five other calculations.
Three self-consistent points with forces in r²SCAN+rVV10 (VASP, without symmetry), for S63 (40 atoms in the cell): 23 min on 16 CPU cores.


The terms between branches here have Lorentzian lines, which overstate the pairs of modes that lie far apart in frequency. A rough
  test took the modes as damped oscillators instead, with 16 wave vectors, a small supercell and the widths found before. At 300 K
  it lowers the mean conductivity of S63 by 1%, or 23% in the worst direction. So the values with Lorentzians are probably too
  high by about that much, which their bars don't cover.

Further known sources of error: the Lorentzian lines, which overstate the terms between branches.